# Excerpts of the magnetic runs: MnVFeCl8 (part 3 of 4)

These runs are our DFT code's, and start from VASP's structure. Unless another functional is named they are based on r²SCAN, with a Hubbard U where the polymorph has one.

The nominal charges in MnVFeCl8 are Mn +2, V +4, Fe +2 and Cl -1.

U by element, polymorph S71. The U used comes from the state before the last search, as the mean over that element's sites, and the last column is how far it moves when recalculated in that search's lowest state
element  U used (eV)  from             change (eV)
Fe       4.01         linear response  0.0
Mn       2.67         linear response  0.18
V        4.16         linear response  0.0

Occupation-matrix control in r²SCAN+U, polymorph S71, V with 2 electrons: 12 of 12 starts converged (the shell has 10 high-spin fillings), and the lowest 10 are listed
start               above lowest (eV an ion)  gap (eV)  moments (μB)
↑ xz yz, ↓ none     0.0000                    1.55      Cl |m| 0.00 to 0.16 V +1.79,+1.79 Mn +4.49,+4.49 Fe +4.05,+4.05
↑ xz x2-y2, ↓ none  0.0000                    1.55      Cl |m| 0.00 to 0.16 V +1.79,+1.79 Mn +4.49,+4.49 Fe +4.05,+4.05
↑ yz x2-y2, ↓ none  0.0002                    1.55      Cl |m| 0.00 to 0.16 V +1.79,+1.79 Mn +4.49,+4.49 Fe +4.05,+4.05
↑ x2-y2 xy, ↓ none  0.2230                    1.53      Cl |m| 0.02 to 0.16 V +1.76,+1.76 Mn +4.48,+4.48 Fe +4.05,+4.05
↑ xz xy, ↓ none     0.2638                    1.56      Cl |m| 0.00 to 0.16 V +1.78,+1.78 Mn +4.48,+4.48 Fe +4.04,+4.04
↑ yz xy, ↓ none     0.2638                    1.56      Cl |m| 0.00 to 0.16 V +1.78,+1.78 Mn +4.48,+4.48 Fe +4.04,+4.04
↑ xz, ↓ xz          0.6387                    1.55      Cl |m| 0.02 to 0.16 V +0.00,+0.00 Mn +4.48,+4.48 Fe +4.04,+4.04
↑ z2 xy, ↓ none     1.5310                    1.22      Cl |m| 0.02 to 0.16 V +1.70,+1.70 Mn +4.48,+4.48 Fe +4.04,+4.04
↑ z2 xz, ↓ none     1.5375                    0.94      Cl |m| 0.01 to 0.16 V +1.71,+1.71 Mn +4.48,+4.48 Fe +4.05,+4.05
↑ z2 yz, ↓ none     1.5375                    0.94      Cl |m| 0.01 to 0.16 V +1.71,+1.71 Mn +4.48,+4.48 Fe +4.05,+4.05

Occupation-matrix control in r²SCAN+U, polymorph S71, Mn with 5 electrons: 5 of 5 starts converged (the shell has 1 high-spin filling), and the lowest 5 are listed
start                        above lowest (eV an ion)  gap (eV)  moments (μB)
↑ z2 xz yz x2-y2 xy, ↓ none  0.0000                    1.55      Cl |m| 0.00 to 0.16 V +1.79,+1.79 Mn +4.49,+4.49 Fe +4.05,+4.05
↑ xz yz x2-y2 xy, ↓ xy       1.9460                    1.06      Cl |m| 0.03 to 0.15 V +1.79,+1.79 Mn +2.79,+2.79 Fe +4.03,+4.03
↑ xz yz x2-y2 xy, ↓ xz       2.3852                    0.69      Cl |m| 0.02 to 0.16 V +1.79,+1.79 Mn +2.82,+2.82 Fe +4.05,+4.05
↑ xz yz xy, ↓ xz xy          3.4707                    1.30      Cl |m| 0.00 to 0.13 V +1.79,+1.79 Mn +0.97,+0.97 Fe +4.04,+4.04
↑ xz yz xy, ↓ yz xy          3.4707                    1.30      Cl |m| 0.00 to 0.13 V +1.79,+1.79 Mn +0.97,+0.97 Fe +4.04,+4.04

Occupation-matrix control in r²SCAN+U, polymorph S71, Fe with 6 electrons: 9 of 9 starts converged (the shell has 5 high-spin fillings), and the lowest 9 are listed
start                         above lowest (eV an ion)  gap (eV)  moments (μB)
↑ z2 xz yz x2-y2 xy, ↓ x2-y2  0.0000                    1.55      Cl |m| 0.00 to 0.16 V +1.79,+1.79 Mn +4.49,+4.49 Fe +4.05,+4.05
↑ z2 xz yz x2-y2 xy, ↓ z2     0.0000                    1.54      Cl |m| 0.00 to 0.16 V +1.79,+1.79 Mn +4.49,+4.49 Fe +4.05,+4.05
↑ z2 xz yz x2-y2 xy, ↓ xy     0.7966                    0.00      V +1.79,+1.79 Mn +4.40,+4.40 Fe +3.34,+3.34
↑ z2 xz yz x2-y2 xy, ↓ xz     0.8317                    0.00      Cl |m| 0.01 to 0.11 V +1.79,+1.79 Mn +4.41,+4.41 Fe +3.32,+3.32
↑ z2 xz yz x2-y2 xy, ↓ yz     0.8317                    0.00      Cl |m| 0.01 to 0.11 V +1.79,+1.79 Mn +4.41,+4.41 Fe +3.32,+3.32
↑ xz x2-y2 xy, ↓ xz x2-y2 xy  1.6490                    0.81      V +1.79,+1.79 Mn +4.48,+4.48 Fe -1.19,-1.19
↑ xz yz xy, ↓ xz yz xy        1.7496                    0.04      Cl |m| 0.01 to 0.11 V +1.79,+1.79 Mn +4.48,+4.48 Fe -1.37,-1.37
↑ xz yz x2-y2 xy, ↓ xz xy     1.9864                    0.29      V +1.79,+1.79 Mn +4.47,+4.47 Fe +1.48,+1.48
↑ xz yz x2-y2 xy, ↓ yz xy     1.9865                    0.29      V +1.79,+1.79 Mn +4.47,+4.47 Fe +1.48,+1.48

U-ramping in r²SCAN+U, polymorph S71
share of U  E (eV)        gap (eV)
0           -39981.30948  0.3
0.1         -39980.44457  0.468
0.2         -39979.59184  0.625
0.4         -39977.92291  0.926
0.6         -39976.30236  1.224
0.8         -39974.72968  1.463
1           -39973.20413  1.546

The routes to the ground state at that U, polymorph S71. Each is named for its start, which the run is free to leave. The fillings tried have the nominal charge's count of electrons, or one within an electron of it. Where none of them beat the state that the search began with, an element's lowest filling is that state's
route                          E (eV)        gap (eV)  moments (μB)
lowest of all                  -39973.287    1.733     Cl |m| 0.01 to 0.12 V +1.79,+1.79 Mn +4.48,+4.48 Fe -4.03,-4.03
each element's lowest filling  -39973.20412  1.546     Cl |m| 0.00 to 0.16 V +1.79,+1.79 Mn +4.49,+4.49 Fe +4.05,+4.05
Our code's search              -39973.287    1.733     Cl |m| 0.01 to 0.12 V +1.79,+1.79 Mn +4.48,+4.48 Fe -4.03,-4.03
U-ramping                      -39973.20413  1.546     Cl |m| 0.00 to 0.16 V +1.79,+1.79 Mn +4.49,+4.49 Fe +4.05,+4.05

Unlike fillings after relaxation of the cell and atoms in r²SCAN+U+D4, polymorph S71. The spin orders are calculated on filling 1
state      atoms  volume (Å³ an atom)  space group  E (eV)        gap (eV)  moments (μB)
filling 1  22     23.968               C2/m         -39975.27461  1.625     Cl |m| 0.01 to 0.16 V +1.82,+1.82 Mn +4.51,+4.51 Fe +4.07,+4.07
filling 2  22     23.897               C2/m         -39973.9756   1.639     Cl |m| 0.02 to 0.16 V +0.00,+0.00 Mn +4.51,+4.51 Fe +4.06,+4.06
filling 3  22     24.042               C2/m         -39974.88631  1.582     Cl |m| 0.01 to 0.16 V +1.80,+1.80 Mn +4.49,+4.49 Fe +4.06,+4.06

The same in HSE06+D4, polymorph S71
state      E (eV)        gap (eV)  moments (μB)
filling 1  -39893.0391   2.083     Cl |m| 0.01 to 0.17 V +1.76,+1.76 Mn +4.50,+4.50 Fe +4.07,+4.07
filling 3  -39892.97411  2.106     Cl |m| 0.01 to 0.17 V +1.77,+1.77 Mn +4.48,+4.48 Fe +4.07,+4.07
filling 2  -39892.04241  2.008     Cl |m| 0.03 to 0.17 V +0.01,+0.01 Mn +4.49,+4.49 Fe +4.06,+4.06

The primitive cell to which the supercells and wavevectors below refer, and its spins, polymorph S71
a =  -2.0860   0.0001   5.8583  (Å; length 6.219)
b =   6.2024  -7.2565  -0.0016  (Å; length 9.546)
c =   6.2025   7.2565  -0.0014  (Å; length 9.546)
element  fractional position   moment (μB)
V        0.9872 0.2476 0.2478  +1.82
V        0.0118 0.7522 0.7524  +1.82
Mn       0.9996 0.1302 0.8699  +4.51
Mn       0.9995 0.8697 0.1304  +4.51
Fe       0.9996 0.3673 0.6328  +4.07
Fe       0.9995 0.6326 0.3675  +4.07

Collinear spin orders in r²SCAN+U, polymorph S71: the lowest 14 of 32, each against parallel spins in its own supercell (rows of the matrix on the primitive cell)
supercell    spins         above parallel (meV a primitive cell)  gap (eV)
100/010/001  uuuudd        -70.044                                1.76
200/010/001  udduddduuduu  -68.469                                1.89
100/010/001  ududdu        -46.270                                2.04
100/011/002  uuuudddddduu  -44.668                                1.86
101/011/002  udduddduuduu  -44.427                                1.91
200/010/001  ududddduuduu  -43.875                                1.92
200/010/001  uuuuuduudddu  -41.746                                1.89
100/010/001  uuuddd        -41.567                                1.88
101/011/002  ududddduduuu  -39.108                                1.81
100/011/002  uudddddduuuu  -38.504                                1.74
101/011/002  ududuudududd  -37.175                                1.83
100/011/002  uudduudduudd  -36.937                                1.80
200/010/001  udduuuduuduu  -35.442                                1.72
100/010/001  uduuud        -32.617                                1.83

The order that is called the lowest from here on, polymorph S71
uuuudd in 100/010/001

Heisenberg fit, E = −Σ J s·s′ over pairs of unit spins within 7.0 Å, polymorph S71: 32 orders, rms energy 33.972 meV, rms miss of an order that is left out 3.277 meV
pair   distance (Å)  pairs a cell  J (meV)  error (meV)
Fe–Fe  3.85–3.85     1             -0.836   0.461
Fe–Fe  6.22–6.22     2             -0.241   0.183
Fe–Mn  3.44–3.44     2             -7.748   0.220
Fe–Mn  6.20–6.20     4             -0.939   0.103
Fe–V   3.65–3.65     4             -3.257   0.116
Fe–V   6.17–6.17     4             -0.334   0.108
Fe–V   6.32–6.32     4             -0.147   0.104
Mn–Mn  3.78–3.78     1             0.282    0.434
Mn–Mn  6.22–6.22     2             -0.060   0.181
Mn–V   3.63–3.63     4             1.752    0.120
Mn–V   6.17–6.17     4             -0.114   0.107
Mn–V   6.20–6.20     4             -0.143   0.112
V–V    6.20–6.21     2             -0.324   0.194
V–V    6.22–6.22     2             -0.155   0.179

Our DFT code, HSE06, polymorph S71, the lowest order, run in supercell 200/010/001
Crystal: 44 atoms, lattice volume = 1054.599 Å³
Magnetization: 8.0000 μB (204.0000 up, 196.0000 down)
Absolute magnetization: 47.9865 μB (∫|ρ↑−ρ↓|, with the PAW one-centre terms)
E sigma→0 (E₀):  -79777.476360 eV

Our DFT code, HSE06, polymorph S71, a rival (udduddduuduu in 200/010/001), run in supercell 200/010/001
Crystal: 44 atoms, lattice volume = 1054.599 Å³
Magnetization: 0.0000 μB (200.0000 up, 200.0000 down)
Absolute magnetization: 47.9776 μB (∫|ρ↑−ρ↓|, with the PAW one-centre terms)
E sigma→0 (E₀):  -79777.474123 eV

That rival above the lowest order, polymorph S71. It is the closest among the orders that fit one supercell with the lowest, kept their moments before the hybrid and differ from it in the fitted pairs' alignments. The hybrid's difference is rounded to a hundredth of a meV
functional  meV a primitive cell
r²SCAN+U    1.574
HSE06       1.120

Classical Monte Carlo on the fitted couplings, without anisotropy, polymorph S71. The order parameter m is the root of the spins' share in their strongest wavevector, and the other columns are the largest cell's. χ is from the net moment's mean square with nothing subtracted, so in a cell with a net moment it grows with the cell
T (K)  m, 576 spins  m, 1728 spins  m, 4608 spins  C (k_B a spin)  χ (μB/T a spin)  net moment / saturation  wavevector
7.25   0.873         0.882          0.876          0.82            0.057            0.005                    0.5 0 0
9.63   0.834         0.843          0.834          1.07            0.0589           0.006                    0.5 0 0
11.9   0.795         0.796          0.788          1.11            0.0598           0.007                    0.5 0 0
15.8   0.703         0.708          0.702          1.34            0.0637           0.008                    0.5 0 0
20     0.576         0.595          0.580          1.55            0.0584           0.009                    0.5 0 0
25.9   0.368         0.285          0.191          1.65            0.0612           0.010                    0.417 0 0
34.4   0.229         0.144          0.095          0.83            0.0425           0.010                    0.333 0 0
45.7   0.196         0.122          0.079          0.49            0.0334           0.010                    0.333 0 0
56.5   0.191         0.116          0.074          0.39            0.0287           0.011                    0.167 0.875 0.125

Peaks in that Monte Carlo, polymorph S71
spins  peak of m's variance (K)  maximum of smoothed C (K)  its height (k_B a spin)
576    22.22                     25.9                       1.67
1728   24.25                     24.1                       1.88
4608   24.03                     24.1                       1.63
peak of m's variance for 8 sets of couplings drawn from the fit's errors, each cooled through half as many temperatures, 576 spins (K): 18.79, 24.03, 25.81, 16.56, 22.55, 25.71, 24.13, 9.22
their standard deviation (K): 5.73
m at the lowest temperature (1.43 K), from the smallest cell to the largest: 0.979, 0.978, 0.978
the largest cell's strongest wavevector at the 44 temperatures below the peak: 0.5 0 0 at 44
its highest m there: 0.978

The lowest order after its own relaxation in r²SCAN+U+D4, polymorph S71
state         atoms  volume (Å³ an atom)  space group  E (eV)        gap (eV)  moments (μB)
lowest order  22     23.873               C2/m         -39975.34752  1.749     Cl |m| 0.02 to 0.12 V +1.82,+1.82 Mn +4.50,+4.50 Fe -4.05,-4.05


Our DFT code, the lowest of the runs with spin–orbit coupling, polymorph S71. Fully relativistic potentials give this energy a zero of its own.
  R²SCAN+U gives a shell that isn't half full too little orbital moment, in an f shell by several times, so its orbital and total
  moments here are unreliable
Magnetization: |M| = 4.0007 μB,  M = (+0.0000, +4.0007, +0.0000) μB
E sigma→0 (E₀):  -39961.236844 eV
--- Hubbard shell moments (per corrected site; Tr N in electrons; μ in μ_B) ---
  shell 0 (V): Tr N=3.2578  μ_S=(-0.0000, +2.1182, +0.0000)  μ_L=(+0.0000, -0.0376, -0.0000)  μ=(+0.0000, +2.0806, -0.0000)
  shell 1 (V): Tr N=3.2578  μ_S=(-0.0000, +2.1182, +0.0000)  μ_L=(+0.0000, -0.0376, -0.0000)  μ=(+0.0000, +2.0806, -0.0000)
  shell 2 (Mn): Tr N=5.2190  μ_S=(+0.0000, +4.7434, -0.0000)  μ_L=(-0.0000, +0.0022, -0.0000)  μ=(-0.0000, +4.7456, -0.0000)
  shell 3 (Mn): Tr N=5.2190  μ_S=(+0.0000, +4.7434, -0.0000)  μ_L=(-0.0000, +0.0022, -0.0000)  μ=(-0.0000, +4.7456, -0.0000)
  shell 4 (Fe): Tr N=5.8526  μ_S=(-0.0000, -4.1138, +0.0000)  μ_L=(-0.0000, -0.0312, -0.0000)  μ=(-0.0000, -4.1450, -0.0000)
  (the other shells' lines are left out)



Our DFT code, high-frequency dielectric tensor by linear response in HSE06, polymorph S71, and the hybrid's share of exact exchange
  3.749   -0.000    0.103
 -0.000    3.852    0.000
  0.103    0.000    2.977
3 / trace = 3 / 10.578 = 0.284
Our DFT code warned that the k-mesh looks too coarse for this response.

On the structure relaxed in r2SCAN+EpsX+D4, polymorph S71 (22 atoms, C2/m, 23.324 Å³ an atom). The gaps are between the points of a coarse k-mesh, and so are upper limits
method and order                E (eV)        gap (eV)  net moment (μB)  moments (μB)
r2SCAN+EpsX+D4, lowest order    -39973.70762  3.85      4.0              Cl |m| 0.00 to 0.11 V +1.75,+1.75 Mn +4.52,+4.52 Fe -4.14,-4.14
r2SCAN+EpsX+D4, parallel spins  -39973.64079  3.782     24.0             Cl |m| 0.01 to 0.16 V +1.75,+1.75 Mn +4.53,+4.53 Fe +4.15,+4.15
HSE06+D4, lowest order          -39893.27373  2.19      4.0              Cl |m| 0.00 to 0.12 V +1.73,+1.73 Mn +4.47,+4.47 Fe -4.03,-4.03

The lowest order's own cell after that relaxation, and its moments over 0.3 μB, polymorph S71
a =  -2.0649   0.0000   5.8273  (Å; length 6.182)
b =   6.1233  -7.1933  -0.0074  (Å; length 9.447)
c =   6.1233   7.1933  -0.0073  (Å; length 9.447)
element  fractional position   moment (μB)
V        0.9876 0.2478 0.2480  +1.75
V        0.0114 0.7520 0.7523  +1.75
Mn       0.9995 0.1310 0.8691  +4.52
Mn       0.9995 0.8688 0.1313  +4.52
Fe       0.9995 0.3660 0.6341  -4.14
Fe       0.9995 0.6339 0.3662  -4.14

Starting structure, polymorph S78, as r²SCAN+rVV10 relaxed it
atoms  volume (Å³ an atom)
44     23.018

Our DFT code, linear response in r²SCAN+U, polymorph S78, in a first state, with U in = Fe 4.0 eV, Mn 4.0 eV, V 4.0 eV, cell repeated 2×1×1
Crystal: 88 atoms, lattice volume = 2025.579 Å³
V (atom 32 and its equivalents): n₀ = 3.2915, χ₀ = -0.2855 eV⁻¹, χ = -0.1305 eV⁻¹, U = 4.159 eV
Mn (atom 36 and its equivalents): n₀ = 5.2070, χ₀ = -0.0474 eV⁻¹, χ = -0.0421 eV⁻¹, U = 2.695 eV
Fe (atom 40 and its equivalents): n₀ = 5.8429, χ₀ = -0.2588 eV⁻¹, χ = -0.1273 eV⁻¹, U = 3.994 eV

Our DFT code, linear response in r²SCAN+U, polymorph S78, in the lowest state of the search below, with U in = Fe 3.99 eV, Mn 2.69 eV, V 4.16 eV, cell repeated 2×1×1
Crystal: 88 atoms, lattice volume = 2025.579 Å³
V (atom 32 and its equivalents): n₀ = 3.2850, χ₀ = -0.2833 eV⁻¹, χ = -0.1301 eV⁻¹, U = 4.157 eV
V (atom 33 and its equivalents): n₀ = 3.2850, χ₀ = -0.2833 eV⁻¹, χ = -0.1301 eV⁻¹, U = 4.157 eV
Mn (atom 36 and its equivalents): n₀ = 5.2322, χ₀ = -0.0560 eV⁻¹, χ = -0.0482 eV⁻¹, U = 2.869 eV
Mn (atom 37 and its equivalents): n₀ = 5.2322, χ₀ = -0.0560 eV⁻¹, χ = -0.0482 eV⁻¹, U = 2.869 eV
Fe (atom 40 and its equivalents): n₀ = 5.8432, χ₀ = -0.2589 eV⁻¹, χ = -0.1273 eV⁻¹, U = 3.995 eV
Fe (atom 41 and its equivalents): n₀ = 5.8432, χ₀ = -0.2589 eV⁻¹, χ = -0.1273 eV⁻¹, U = 3.995 eV

U by element, polymorph S78. The U used comes from the state before the last search, as the mean over that element's sites, and the last column is how far it moves when recalculated in that search's lowest state
element  U used (eV)  from             change (eV)
Fe       3.99         linear response  0.01
Mn       2.69         linear response  0.18
V        4.16         linear response  0.0

Occupation-matrix control in r²SCAN+U, polymorph S78, V with 2 electrons: 12 of 12 starts converged (the shell has 10 high-spin fillings), and the lowest 10 are listed
start               above lowest (eV an ion)  gap (eV)  moments (μB)
↑ xz yz, ↓ none     0.0000                    1.73      Cl |m| 0.00 to 0.15 V |m| 1.79 to 1.79 Mn |m| 4.48 to 4.48 Fe |m| 4.06 to 4.06
↑ xz x2-y2, ↓ none  0.0000                    1.73      Cl |m| 0.00 to 0.15 V |m| 1.80 to 1.80 Mn |m| 4.48 to 4.48 Fe |m| 4.06 to 4.06
↑ yz x2-y2, ↓ none  0.0000                    1.73      Cl |m| 0.00 to 0.15 V |m| 1.80 to 1.80 Mn |m| 4.48 to 4.48 Fe |m| 4.06 to 4.06
↑ x2-y2 xy, ↓ none  0.2252                    1.70      Cl |m| 0.02 to 0.16 V |m| 1.77 to 1.77 Mn |m| 4.48 to 4.48 Fe |m| 4.06 to 4.06
↑ xz xy, ↓ none     0.2567                    1.72      Cl |m| 0.00 to 0.16 V |m| 1.78 to 1.78 Mn |m| 4.48 to 4.48 Fe |m| 4.06 to 4.06
↑ yz xy, ↓ none     0.2613                    1.72      Cl |m| 0.00 to 0.16 V |m| 1.78 to 1.78 Mn |m| 4.48 to 4.48 Fe |m| 4.06 to 4.06
↑ xz, ↓ xz          0.6375                    1.75      Cl |m| 0.03 to 0.15 V |m| 0.00 to 0.00 Mn |m| 4.48 to 4.48 Fe |m| 4.06 to 4.06
↑ z2 xy, ↓ none     1.5267                    1.27      Cl |m| 0.02 to 0.15 V |m| 1.71 to 1.71 Mn |m| 4.47 to 4.47 Fe |m| 4.05 to 4.05
↑ z2 yz, ↓ none     1.5380                    0.99      Cl |m| 0.01 to 0.15 V |m| 1.71 to 1.71 Mn |m| 4.48 to 4.48 Fe |m| 4.06 to 4.06
↑ z2 xz, ↓ none     1.5416                    0.97      Cl |m| 0.01 to 0.16 V |m| 1.71 to 1.71 Mn |m| 4.48 to 4.48 Fe |m| 4.06 to 4.06

Occupation-matrix control in r²SCAN+U, polymorph S78, Mn with 5 electrons: 5 of 5 starts converged (the shell has 1 high-spin filling), and the lowest 5 are listed
start                        above lowest (eV an ion)  gap (eV)  moments (μB)
↑ z2 xz yz x2-y2 xy, ↓ none  0.0000                    1.73      Cl |m| 0.00 to 0.15 V |m| 1.79 to 1.79 Mn |m| 4.48 to 4.48 Fe |m| 4.06 to 4.06
↑ xz yz x2-y2 xy, ↓ xy       1.9301                    1.25      Cl |m| 0.04 to 0.15 V |m| 1.80 to 1.80 Mn |m| 2.77 to 2.77 Fe |m| 4.05 to 4.05
↑ xz yz x2-y2 xy, ↓ xz       2.3789                    0.83      Cl |m| 0.05 to 0.16 V |m| 1.79 to 1.79 Mn |m| 2.81 to 2.81 Fe |m| 4.06 to 4.06
↑ xz yz xy, ↓ xz xy          3.4596                    1.44      Cl |m| 0.03 to 0.13 V |m| 1.80 to 1.80 Mn |m| 0.97 to 0.97 Fe |m| 4.05 to 4.05
↑ xz yz xy, ↓ yz xy          3.4609                    1.44      Cl |m| 0.03 to 0.13 V |m| 1.80 to 1.80 Mn |m| 0.97 to 0.97 Fe |m| 4.05 to 4.05

Occupation-matrix control in r²SCAN+U, polymorph S78, Fe with 6 electrons: 9 of 9 starts converged (the shell has 5 high-spin fillings), and the lowest 9 are listed
start                         above lowest (eV an ion)  gap (eV)  moments (μB)
↑ z2 xz yz x2-y2 xy, ↓ x2-y2  0.0000                    1.73      Cl |m| 0.00 to 0.15 V |m| 1.80 to 1.80 Mn |m| 4.48 to 4.48 Fe |m| 4.06 to 4.06
↑ z2 xz yz x2-y2 xy, ↓ z2     0.0000                    1.73      Cl |m| 0.00 to 0.15 V |m| 1.79 to 1.79 Mn |m| 4.48 to 4.48 Fe |m| 4.06 to 4.06
↑ z2 xz yz x2-y2 xy, ↓ xy     0.7630                    0.00      V |m| 1.79 to 1.79 Mn |m| 4.37 to 4.37 Fe |m| 3.38 to 3.38
↑ z2 xz yz x2-y2 xy, ↓ yz     0.7890                    0.00      Cl |m| 0.02 to 0.11 V |m| 1.79 to 1.79 Mn |m| 4.39 to 4.39 Fe |m| 3.35 to 3.35
↑ z2 xz yz x2-y2 xy, ↓ xz     0.7899                    0.00      Cl |m| 0.02 to 0.10 V |m| 1.79 to 1.79 Mn |m| 4.39 to 4.39 Fe |m| 3.35 to 3.35
↑ xz yz xy, ↓ xz yz xy        1.6230                    0.96      V |m| 1.79 to 1.79 Mn |m| 4.48 to 4.48 Fe |m| 1.21 to 1.21
↑ yz x2-y2 xy, ↓ yz x2-y2 xy  1.6230                    0.96      V |m| 1.79 to 1.79 Mn |m| 4.48 to 4.48 Fe |m| 1.21 to 1.21
↑ xz yz x2-y2 xy, ↓ yz xy     1.9350                    0.38      Cl |m| 0.02 to 0.10 V |m| 1.80 to 1.80 Mn |m| 4.46 to 4.46 Fe |m| 1.50 to 1.50
↑ xz yz x2-y2 xy, ↓ xz xy     1.9413                    0.38      Cl |m| 0.02 to 0.10 V |m| 1.79 to 1.79 Mn |m| 4.46 to 4.46 Fe |m| 1.50 to 1.50

U-ramping in r²SCAN+U, polymorph S78
share of U  E (eV)        gap (eV)
0           -79962.53738  0.326
0.1         -79960.81744  0.529
0.2         -79959.12249  0.718
0.4         -79955.80588  1.039
0.6         -79952.58614  1.357
0.8         -79949.46172  1.636
1           -79946.43073  1.726

The routes to the ground state at that U, polymorph S78. Each is named for its start, which the run is free to leave. The fillings tried have the nominal charge's count of electrons, or one within an electron of it. Where none of them beat the state that the search began with, an element's lowest filling is that state's
route                          E (eV)        gap (eV)  moments (μB)
lowest of all                  -79946.60172  1.897     Cl |m| 0.01 to 0.12 V -1.80,+1.80,+1.80,-1.80 Mn +4.47,-4.47,-4.47,+4.47 Fe -4.04,+4.04,+4.04,-4.04
each element's lowest filling  -79946.43073  1.727     Cl |m| 0.00 to 0.15 V +1.80,+1.80,+1.80,+1.80 Mn +4.48,+4.48,+4.48,+4.48 Fe +4.06,+4.06,+4.06,+4.06
Our code's search              -79946.60172  1.897     Cl |m| 0.01 to 0.12 V -1.80,+1.80,+1.80,-1.80 Mn +4.47,-4.47,-4.47,+4.47 Fe -4.04,+4.04,+4.04,-4.04
U-ramping                      -79946.43073  1.726     Cl |m| 0.00 to 0.15 V +1.79,+1.79,+1.79,+1.79 Mn +4.48,+4.48,+4.48,+4.48 Fe +4.06,+4.06,+4.06,+4.06

Unlike fillings after relaxation of the cell and atoms in r²SCAN+U+D4, polymorph S78. The spin orders are calculated on filling 1
state      atoms  volume (Å³ an atom)  space group  E (eV)        gap (eV)  moments (μB)
filling 1  44     23.977               P2/c         -79950.60759  1.784     Cl |m| 0.01 to 0.15 V +1.82,+1.82,+1.82,+1.82 Mn +4.50,+4.50,+4.50,+4.50 Fe +4.08,+4.08,+4.08,+4.08
filling 2  44     23.899               P2/c         -79948.01255  1.789     Cl |m| 0.02 to 0.15 V +0.00,+0.00,+0.00,+0.00 Mn +4.50,+4.50,+4.50,+4.50 Fe +4.08,+4.08,+4.08,+4.08
filling 3  44     24.001               P2/c         -79949.80171  1.737     Cl |m| 0.01 to 0.15 V +1.81,+1.81,+1.81,+1.81 Mn +4.49,+4.49,+4.49,+4.49 Fe +4.07,+4.07,+4.07,+4.07

The same in HSE06+D4, polymorph S78
state      E (eV)        gap (eV)  moments (μB)
filling 1  -79786.05039  2.211     Cl |m| 0.01 to 0.17 V +1.76,+1.76,+1.76,+1.76 Mn +4.49,+4.49,+4.49,+4.49 Fe +4.09,+4.09,+4.09,+4.09
filling 3  -79785.93501  2.226     Cl |m| 0.01 to 0.17 V +1.77,+1.77,+1.77,+1.77 Mn +4.47,+4.47,+4.47,+4.47 Fe +4.08,+4.08,+4.08,+4.08
filling 2  -79784.06622  2.1       Cl |m| 0.03 to 0.16 V +0.01,+0.01,+0.01,+0.01 Mn +4.48,+4.48,+4.48,+4.48 Fe +4.08,+4.08,+4.08,+4.08

The primitive cell to which the supercells and wavevectors below refer, and its spins, polymorph S78
a =   6.1671  -0.0001  -0.0014  (Å; length 6.167)
b =  -0.0002   7.2987   0.0001  (Å; length 7.299)
c =  -2.0620   0.0004  23.4382  (Å; length 23.529)
element  fractional position   moment (μB)
V        0.8773 0.6210 0.8750  +1.82
V        0.1235 0.3797 0.1249  +1.82
V        0.8773 0.3797 0.3750  +1.82
V        0.1233 0.6210 0.6249  +1.82
Mn       0.6244 0.1140 0.1251  +4.50
Mn       0.3764 0.8866 0.8749  +4.50
Mn       0.6243 0.8867 0.6251  +4.50
Mn       0.3764 0.1140 0.3749  +4.50
Fe       0.6238 0.6426 0.1252  +4.08
Fe       0.3770 0.3581 0.8747  +4.08
Fe       0.6236 0.3582 0.6252  +4.08
Fe       0.3770 0.6426 0.3747  +4.08

Collinear spin orders in r²SCAN+U, polymorph S78: the lowest 14 of 28, each against parallel spins in its own supercell (rows of the matrix on the primitive cell)
supercell    spins                     above parallel (meV a primitive cell)  gap (eV)
100/010/001  udduduududdu              -141.113                               1.97
100/010/001  uuuuuuuudddd              -139.180                               1.92
100/010/001  ududduduudud              -137.992                               2.05
100/010/001  uudduudddduu              -136.069                               1.99
100/020/001  ududduduuuudduduudddduuu  -89.216                                1.92
100/020/001  dududddududdududududuuud  -80.115                                1.93
100/020/001  duuuuuuuuuuuduuddddddddd  -73.200                                2.00
100/020/001  dududuudduududduudduuudu  -71.250                                1.98
100/010/001  ududduduuuuu              -68.823                                1.91
200/010/001  ududdddduudddddddddddduu  -66.007                                1.86
200/010/001  ddddudduuudddddddudddduu  -65.874                                1.89
100/020/001  duuuudduudududduduudduud  -58.921                                1.94
100/010/001  uuuuududuudd              -58.491                                1.94
100/010/001  ududuuuuuudd              -58.261                                1.92

The order that is called the lowest from here on, polymorph S78
udduduududdu in 100/010/001

Heisenberg fit, E = −Σ J s·s′ over pairs of unit spins within 7.0 Å, polymorph S78: 28 orders, rms energy 74.300 meV, rms miss of an order that is left out 5.835 meV
pair   distance (Å)  pairs a cell  J (meV)         error (meV)
Fe–Fe  6.17–6.19     6             -0.134          0.208
Fe–Fe  6.31–6.31     2             not determined
Fe–Mn  3.44–3.44     4             -6.529          0.372
Fe–Mn  3.86–3.86     4             -2.902          0.377
Fe–Mn  6.21–6.22     4             -0.201          0.204
Fe–V   3.63–3.63     8             -3.493          0.181
Fe–V   6.20–6.25     16            -0.143          0.120
Mn–Mn  6.17–6.20     8             -0.257          0.187
Mn–V   3.64–3.65     8             1.646           0.183
Mn–V   6.18–6.19     8             -0.107          0.173
Mn–V   6.26–6.26     4             -0.008          0.192
V–V    6.17–6.21     8             -0.261          0.186

Our DFT code, HSE06, polymorph S78, the lowest order, run in supercell 100/010/001
Crystal: 44 atoms, lattice volume = 1054.975 Å³
Magnetization: 0.0000 μB (200.0000 up, 200.0000 down)
Absolute magnetization: 47.6231 μB (∫|ρ↑−ρ↓|, with the PAW one-centre terms)
E sigma→0 (E₀):  -79777.476942 eV

Our DFT code, HSE06, polymorph S78, a rival (uuuuuuuudddd in 100/010/001), run in supercell 100/010/001
Crystal: 44 atoms, lattice volume = 1054.975 Å³
Magnetization: 8.0000 μB (204.0000 up, 196.0000 down)
Absolute magnetization: 47.6404 μB (∫|ρ↑−ρ↓|, with the PAW one-centre terms)
E sigma→0 (E₀):  -79777.475457 eV

That rival above the lowest order, polymorph S78. It is the closest among the orders that fit one supercell with the lowest, kept their moments before the hybrid and differ from it in the fitted pairs' alignments. The hybrid's difference is rounded to a hundredth of a meV
functional  meV a primitive cell
r²SCAN+U    1.933
HSE06       1.480

Classical Monte Carlo on the fitted couplings, without anisotropy, polymorph S78. Those that aren't determined keep the damped fit's own values. The order parameter m is the root of the spins' share in their strongest wavevector, and the other columns are the largest cell's. χ is from the net moment's mean square with nothing subtracted, so in a cell with a net moment it grows with the cell
T (K)  m, 576 spins  m, 1152 spins  m, 2880 spins  C (k_B a spin)  χ (μB/T a spin)  net moment / saturation  wavevector
6.1    0.845         0.869          0.886          0.99            0.073            0.007                    0 0 0
8.1    0.733         0.812          0.838          0.96            0.0819           0.008                    0 0 0
10     0.713         0.768          0.791          0.89            0.0853           0.010                    0 0 0
13.3   0.663         0.683          0.735          1.12            0.0736           0.010                    0 0 0
17.6   0.578         0.564          0.570          1.25            0.0766           0.012                    0 0 0
21.8   0.500         0.459          0.382          1.71            0.102            0.016                    0 0 0.5
28.9   0.343         0.273          0.193          1.25            0.0537           0.013                    0.083 0 0.5
38.4   0.282         0.214          0.146          0.77            0.0366           0.012                    0.083 0 0.5
50     0.256         0.188          0.127          0.44            0.03             0.013                    0.083 0 0

Peaks in that Monte Carlo, polymorph S78
spins  peak of m's variance (K)  maximum of smoothed C (K)  its height (k_B a spin)
576    5.48                      20.3                       1.42
1152   16.27                     23.4                       1.55
2880   19.13                     21.8                       1.63
peak of m's variance for 8 sets of couplings drawn from the fit's errors, each cooled through half as many temperatures, 576 spins (K): 18.6, 7.83, 16.86, 21.36, 13.54, 5.13, 23.19, 16.31
their standard deviation (K): 6.27
m at the lowest temperature (1.38 K), from the smallest cell to the largest: 0.955, 0.969, 0.974
the largest cell's strongest wavevector at the 41 temperatures below the peak: 0 0 0 at 41
its highest m there: 0.975

The lowest order after its own relaxation in r²SCAN+U+D4, polymorph S78
state         atoms  volume (Å³ an atom)  space group  E (eV)        gap (eV)  moments (μB)
lowest order  44     23.901               P2/c         -79950.75951  1.911     Cl |m| 0.02 to 0.12 V +1.83,-1.83,-1.83,+1.83 Mn -4.49,+4.49,+4.49,-4.49 Fe +4.06,-4.06,-4.06,+4.06


Our DFT code, the lowest of the runs with spin–orbit coupling, polymorph S78. Fully relativistic potentials give this energy a zero of its own.
  R²SCAN+U gives a shell that isn't half full too little orbital moment, in an f shell by several times, so its orbital and total
  moments here are unreliable
Magnetization: |M| = 0.0000 μB,  M = (+0.0000, -0.0000, -0.0000) μB
E sigma→0 (E₀):  -79922.517944 eV
--- Hubbard shell moments (per corrected site; Tr N in electrons; μ in μ_B) ---
  shell 0 (V): Tr N=3.2569  μ_S=(+0.0002, -2.1197, -0.0085)  μ_L=(+0.0001, +0.0371, +0.0002)  μ=(+0.0003, -2.0827, -0.0083)
  shell 1 (V): Tr N=3.2569  μ_S=(-0.0002, +2.1198, +0.0085)  μ_L=(-0.0001, -0.0371, -0.0002)  μ=(-0.0003, +2.0827, +0.0083)
  shell 2 (V): Tr N=3.2569  μ_S=(-0.0002, +2.1198, +0.0085)  μ_L=(-0.0000, -0.0371, -0.0000)  μ=(-0.0002, +2.0827, +0.0084)
  shell 3 (V): Tr N=3.2569  μ_S=(+0.0002, -2.1198, -0.0085)  μ_L=(+0.0000, +0.0371, +0.0001)  μ=(+0.0002, -2.0827, -0.0084)
  shell 4 (Mn): Tr N=5.2196  μ_S=(-0.0005, +4.7410, +0.0190)  μ_L=(-0.0000, +0.0022, +0.0000)  μ=(-0.0005, +4.7432, +0.0190)
  (the other shells' lines are left out)



Our DFT code, high-frequency dielectric tensor by linear response in HSE06, polymorph S78, and the hybrid's share of exact exchange
  3.737    0.000    0.091
  0.000    3.838   -0.000
  0.091   -0.000    3.022
3 / trace = 3 / 10.596 = 0.283
Our DFT code warned that the k-mesh looks too coarse for this response.

On the structure relaxed in r2SCAN+EpsX+D4, polymorph S78 (44 atoms, P2/c, 23.324 Å³ an atom). The gaps are between the points of a coarse k-mesh, and so are upper limits
method and order                E (eV)        gap (eV)  net moment (μB)  moments (μB)
r2SCAN+EpsX+D4, lowest order    -79947.47852  3.957     0.0              Cl |m| 0.00 to 0.11 V +1.76,-1.76,-1.76,+1.76 Mn -4.51,+4.51,+4.51,-4.51 Fe +4.15,-4.15,-4.15,+4.15
r2SCAN+EpsX+D4, parallel spins  -79947.33637  3.913     48.0             Cl |m| 0.01 to 0.15 V +1.75,+1.75,+1.75,+1.75 Mn +4.52,+4.52,+4.52,+4.52 Fe +4.17,+4.17,+4.17,+4.17
HSE06+D4, lowest order          -79786.53525  2.255     0.0              Cl |m| 0.00 to 0.11 V +1.73,-1.73,-1.73,+1.73 Mn -4.46,+4.46,+4.46,-4.46 Fe +4.04,-4.04,-4.04,+4.04

The lowest order's own cell after that relaxation, and its moments over 0.3 μB, polymorph S78
a =   6.0839  -0.0000   0.0009  (Å; length 6.084)
b =  -0.0000   7.2419   0.0000  (Å; length 7.242)
c =  -2.0258   0.0000  23.2920  (Å; length 23.380)
element  fractional position   moment (μB)
V        0.8773 0.6216 0.8750  +1.76
V        0.1234 0.3791 0.1249  -1.76
V        0.8773 0.3791 0.3750  -1.76
V        0.1234 0.6216 0.6249  +1.76
Mn       0.6242 0.1129 0.1251  -4.51
Mn       0.3765 0.8878 0.8748  +4.51
Mn       0.6242 0.8878 0.6251  +4.51
Mn       0.3765 0.1129 0.3748  -4.51
Fe       0.6239 0.6454 0.1253  +4.15
Fe       0.3769 0.3553 0.8746  -4.15
Fe       0.6238 0.3553 0.6253  -4.15
Fe       0.3769 0.6454 0.3746  +4.15

Starting structure, polymorph S81 (state S79), as r²SCAN+rVV10 relaxed it
atoms  volume (Å³ an atom)
44     23.021

Our DFT code, linear response in r²SCAN+U, polymorph S81, in a first state, with U in = Fe 4.0 eV, Mn 4.0 eV, V 4.0 eV, cell repeated 2×1×1
Crystal: 88 atoms, lattice volume = 2025.875 Å³
V (atom 32 and its equivalents): n₀ = 3.2922, χ₀ = -0.2850 eV⁻¹, χ = -0.1304 eV⁻¹, U = 4.157 eV
Mn (atom 36 and its equivalents): n₀ = 5.2076, χ₀ = -0.0475 eV⁻¹, χ = -0.0421 eV⁻¹, U = 2.699 eV
Fe (atom 40 and its equivalents): n₀ = 5.8421, χ₀ = -0.2597 eV⁻¹, χ = -0.1275 eV⁻¹, U = 3.994 eV

Our DFT code, linear response in r²SCAN+U, polymorph S81, in the lowest state of the search below, with U in = Fe 3.99 eV, Mn 2.7 eV, V 4.16 eV, cell repeated 2×1×1
Crystal: 88 atoms, lattice volume = 2025.875 Å³
V (atom 32 and its equivalents): n₀ = 3.2857, χ₀ = -0.2829 eV⁻¹, χ = -0.1300 eV⁻¹, U = 4.156 eV
V (atom 33 and its equivalents): n₀ = 3.2857, χ₀ = -0.2829 eV⁻¹, χ = -0.1300 eV⁻¹, U = 4.156 eV
Mn (atom 36 and its equivalents): n₀ = 5.2326, χ₀ = -0.0560 eV⁻¹, χ = -0.0483 eV⁻¹, U = 2.870 eV
Mn (atom 37 and its equivalents): n₀ = 5.2326, χ₀ = -0.0560 eV⁻¹, χ = -0.0483 eV⁻¹, U = 2.870 eV
Fe (atom 40 and its equivalents): n₀ = 5.8423, χ₀ = -0.2598 eV⁻¹, χ = -0.1275 eV⁻¹, U = 3.996 eV
Fe (atom 41 and its equivalents): n₀ = 5.8423, χ₀ = -0.2598 eV⁻¹, χ = -0.1275 eV⁻¹, U = 3.996 eV

U by element, polymorph S81. The U used comes from the state before the last search, as the mean over that element's sites, and the last column is how far it moves when recalculated in that search's lowest state
element  U used (eV)  from             change (eV)
Fe       3.99         linear response  0.01
Mn       2.7          linear response  0.17
V        4.16         linear response  0.0

Occupation-matrix control in r²SCAN+U, polymorph S81, V with 2 electrons: 12 of 12 starts converged (the shell has 10 high-spin fillings), and the lowest 10 are listed
start               above lowest (eV an ion)  gap (eV)  moments (μB)
↑ xz yz, ↓ none     0.0000                    1.74      Cl |m| 0.00 to 0.15 V |m| 1.79 to 1.79 Mn |m| 4.48 to 4.48 Fe |m| 4.06 to 4.06
↑ x2-y2 xy, ↓ none  0.0000                    1.74      Cl |m| 0.00 to 0.15 V |m| 1.79 to 1.79 Mn |m| 4.48 to 4.48 Fe |m| 4.06 to 4.06
↑ xz x2-y2, ↓ none  0.0000                    1.74      Cl |m| 0.00 to 0.16 V |m| 1.79 to 1.79 Mn |m| 4.48 to 4.48 Fe |m| 4.06 to 4.06
↑ xz xy, ↓ none     0.2547                    1.73      Cl |m| 0.00 to 0.16 V |m| 1.78 to 1.78 Mn |m| 4.47 to 4.47 Fe |m| 4.06 to 4.06
↑ yz xy, ↓ none     0.2608                    1.73      Cl |m| 0.00 to 0.16 V |m| 1.78 to 1.78 Mn |m| 4.47 to 4.47 Fe |m| 4.06 to 4.06
↑ xz, ↓ xz          0.6368                    1.73      Cl |m| 0.02 to 0.16 V |m| 0.00 to 0.00 Mn |m| 4.47 to 4.47 Fe |m| 4.06 to 4.06
↑ z2 xy, ↓ none     1.5296                    1.29      Cl |m| 0.02 to 0.15 V |m| 1.71 to 1.71 Mn |m| 4.47 to 4.47 Fe |m| 4.05 to 4.05
↑ z2 yz, ↓ none     1.5394                    0.99      Cl |m| 0.01 to 0.16 V |m| 1.71 to 1.71 Mn |m| 4.47 to 4.47 Fe |m| 4.06 to 4.06
↑ yz x2-y2, ↓ none  1.5395                    0.99      Cl |m| 0.01 to 0.16 V |m| 1.71 to 1.71 Mn |m| 4.47 to 4.47 Fe |m| 4.06 to 4.06
↑ z2 xz, ↓ none     1.5483                    0.98      Cl |m| 0.01 to 0.16 V |m| 1.71 to 1.71 Mn |m| 4.47 to 4.47 Fe |m| 4.06 to 4.06
